# A search under pressure: K6Rb6Tl6Hg7Au7F32

DFT here is VASP in r²SCAN+rVV10.

Hg5Au6 at 5 GPa, as DFT relaxed it:
P63/mcm; a 6.944, b 6.944, c 10.077, α 90.0, β 90.0, γ 120.0
Hg 6g 0.588 0.000 0.250
Hg 4d 0.333 0.667 0.000
Au 12k 0.242 0.000 0.110
Hg has 10 or 12 neighbours at 2.78–3.28 Å; Au has 10 neighbours at 2.78–2.92 Å.

VASP's OSZICAR for Hg5Au6 at 5 GPa, and the stress from its OUTCAR, to which the script adds a correction for the finite basis (the Pulay stress):
       N       E                     dE             d eps       ncg     rms          rms(c)
DAV:   1    -0.108033422391E+04   -0.10803E+04   -0.80198E+00 15988   0.194E+01    0.124E+01
DAV:   2    -0.108018972449E+04    0.14450E+00   -0.83199E-01 18804   0.607E+00    0.877E+00
DAV:   3    -0.108019687270E+04   -0.71482E-02   -0.34072E-01 17780   0.309E+00    0.119E+00
DAV:   4    -0.108017770656E+04    0.19166E-01   -0.82737E-02 15604   0.216E+00    0.526E-01
DAV:   5    -0.108017892648E+04   -0.12199E-02   -0.10005E-02 19076   0.510E-01    0.272E-01
DAV:   6    -0.108017898097E+04   -0.54483E-04   -0.59136E-04 19212   0.149E-01    0.107E-01
DAV:   7    -0.108017904181E+04   -0.60847E-04   -0.42089E-05 10116   0.458E-02    0.240E-02
DAV:   8    -0.108017904502E+04   -0.32102E-05   -0.60482E-06  6572   0.235E-02
   1 F= -.10801790E+04 E0= -.10801667E+04  d E =-.246585E-01
  in kB      46.38208    46.38208    53.15046    -0.00000     0.00000     0.00000
  external pressure =       48.64 kB  Pullay stress =        0.00 kB

HgAu3 at 5 GPa, as DFT relaxed it:
I4/mmm; a 4.093, b 4.093, c 25.119, α 90.0, β 90.0, γ 90.0
Hg 4e 0.000 0.000 0.833
Hg 2a 0.000 0.000 0.000
Au 8g 0.500 0.000 0.583
Au 2b 0.500 0.500 0.000
Au 4d 0.500 0.000 0.750
Au 4e 0.000 0.000 0.666
Hg has 12 neighbours at 2.89–2.94 Å; Au has 12 neighbours at 2.89–2.95 Å.

VASP's OSZICAR for HgAu3 at 5 GPa, and the stress from its OUTCAR, to which the script adds a correction for the finite basis (the Pulay stress):
       N       E                     dE             d eps       ncg     rms          rms(c)
DAV:   1    -0.590792130700E+03   -0.59079E+03   -0.52696E+00 25708   0.293E+01    0.105E+01
DAV:   2    -0.590533118109E+03    0.25901E+00   -0.29585E+00 25348   0.257E+01    0.938E+00
DAV:   3    -0.590525997609E+03    0.71205E-02   -0.45711E-01 27356   0.895E+00    0.758E+00
DAV:   4    -0.590530829890E+03   -0.48323E-02   -0.11228E-01 26436   0.377E+00    0.685E-01
DAV:   5    -0.590529912035E+03    0.91785E-03   -0.16219E-02 24156   0.219E+00    0.941E-01
DAV:   6    -0.590530259109E+03   -0.34707E-03   -0.35732E-03 29468   0.471E-01    0.811E-01
DAV:   7    -0.590530178666E+03    0.80443E-04   -0.64780E-04 25164   0.559E-01    0.352E-01
DAV:   8    -0.590530216354E+03   -0.37688E-04   -0.23352E-04 29420   0.173E-01    0.105E-01
DAV:   9    -0.590530201659E+03    0.14695E-04   -0.49929E-05 21028   0.849E-02    0.643E-02
DAV:  10    -0.590530203029E+03   -0.13698E-05   -0.17864E-05 14828   0.526E-02
   1 F= -.59053020E+03 E0= -.59051894E+03  d E =-.225220E-01
  in kB      48.00626    48.00626    42.91877     0.00000     0.00000     0.00000
  external pressure =       46.31 kB  Pullay stress =        0.00 kB

HgF at 5 GPa, as DFT relaxed it:
I4/mmm; a 3.429, b 3.429, c 11.101, α 90.0, β 90.0, γ 90.0
Hg 4e 0.000 0.000 0.887
F 4e 0.000 0.000 0.691
Hg has 5 F at 2.18–2.57 Å.

VASP's OSZICAR for HgF at 5 GPa, and the stress from its OUTCAR, to which the script adds a correction for the finite basis (the Pulay stress):
       N       E                     dE             d eps       ncg     rms          rms(c)
DAV:   1    -0.108429252058E+03   -0.10843E+03   -0.76353E-01  6984   0.105E+01    0.168E+00
DAV:   2    -0.108397346170E+03    0.31906E-01   -0.13086E-01  7816   0.718E+00    0.820E-01
DAV:   3    -0.108397664485E+03   -0.31832E-03   -0.14277E-02  6976   0.129E+00    0.478E-01
DAV:   4    -0.108397436714E+03    0.22777E-03   -0.11714E-03  7624   0.669E-01    0.130E-01
DAV:   5    -0.108397368292E+03    0.68422E-04   -0.39182E-04  7800   0.369E-01    0.504E-02
DAV:   6    -0.108397367314E+03    0.97790E-06   -0.45849E-05  7216   0.109E-01    0.204E-02
DAV:   7    -0.108397366348E+03    0.96620E-06   -0.22582E-06  4768   0.192E-02
   1 F= -.10839737E+03 E0= -.10839737E+03  d E =-.738703E-36
  in kB      49.38279    49.38279    48.14576     0.00000     0.00000     0.00000
  external pressure =       48.97 kB  Pullay stress =        0.00 kB

K2TlF5 at 5 GPa, as DFT relaxed it:
Pnma; a 9.990, b 7.176, c 6.242, α 90.0, β 90.0, γ 90.0
K 8d 0.169 0.508 0.941
Tl 4c 0.494 0.250 0.931
F 4c 0.491 0.250 0.585
F 8d 0.427 0.958 0.830
F 4c 0.204 0.250 0.658
F 4c 0.318 0.250 0.122
K has 9 F at 2.53–2.96 Å; Tl has 7 F at 2.12–2.29 Å.

VASP's OSZICAR for K2TlF5 at 5 GPa, and the stress from its OUTCAR, to which the script adds a correction for the finite basis (the Pulay stress):
       N       E                     dE             d eps       ncg     rms          rms(c)
DAV:   1    -0.415529389915E+03   -0.41553E+03   -0.58759E+00  5848   0.190E+01    0.227E+00
DAV:   2    -0.415520249797E+03    0.91401E-02   -0.43614E-01  6336   0.666E+00    0.121E+00
DAV:   3    -0.415527133711E+03   -0.68839E-02   -0.88140E-02  7088   0.147E+00    0.687E-01
DAV:   4    -0.415527050113E+03    0.83598E-04   -0.99336E-03  7304   0.662E-01    0.240E-01
DAV:   5    -0.415527175422E+03   -0.12531E-03   -0.14144E-03  6576   0.349E-01    0.105E-01
DAV:   6    -0.415527212081E+03   -0.36659E-04   -0.46097E-04  7384   0.153E-01    0.102E-01
DAV:   7    -0.415527205267E+03    0.68145E-05   -0.54156E-05  4888   0.753E-02
   1 F= -.41552721E+03 E0= -.41552721E+03  d E =-.265544E-26
  in kB      47.96878    48.03412    47.65055     0.00000    -0.00000     0.00000
  external pressure =       47.88 kB  Pullay stress =        0.00 kB

Rb2TlF5 at 5 GPa, as DFT relaxed it:
Pnma; a 10.506, b 7.334, c 6.498, α 90.0, β 90.0, γ 90.0
Rb 8d 0.668 0.508 0.438
Tl 4c 0.995 0.250 0.438
F 4c 0.986 0.250 0.108
F 8d 0.935 0.957 0.334
F 4c 0.693 0.250 0.144
F 4c 0.824 0.250 0.609
Rb has 9 F at 2.65–3.03 Å; Tl has 7 F at 2.12–2.34 Å.

VASP's OSZICAR for Rb2TlF5 at 5 GPa, and the stress from its OUTCAR, to which the script adds a correction for the finite basis (the Pulay stress):
       N       E                     dE             d eps       ncg     rms          rms(c)
DAV:   1    -0.476356805641E+03   -0.47636E+03   -0.55817E+00  5794   0.155E+01    0.115E+01
DAV:   2    -0.476326594971E+03    0.30211E-01   -0.60299E-01  7808   0.469E+00    0.628E+00
DAV:   3    -0.476333523503E+03   -0.69285E-02   -0.18720E-01  7740   0.247E+00    0.432E+00
DAV:   4    -0.476334676677E+03   -0.11532E-02   -0.35362E-02  8312   0.129E+00    0.558E-01
DAV:   5    -0.476333493240E+03    0.11834E-02   -0.98309E-03  7576   0.829E-01    0.132E+00
DAV:   6    -0.476333659344E+03   -0.16610E-03   -0.16265E-03  8128   0.171E-01    0.104E+00
DAV:   7    -0.476333689200E+03   -0.29855E-04   -0.90394E-04  7512   0.199E-01    0.144E+00
DAV:   8    -0.476333722519E+03   -0.33319E-04   -0.10666E-03  7456   0.252E-01    0.151E+00
DAV:   9    -0.476333684279E+03    0.38240E-04   -0.43829E-04  7152   0.131E-01    0.139E+00
DAV:  10    -0.476333661422E+03    0.22857E-04   -0.21952E-05  3904   0.299E-02    0.106E+00
DAV:  11    -0.476333644150E+03    0.17271E-04   -0.75467E-05  4280   0.463E-02    0.528E-01
DAV:  12    -0.476333651995E+03   -0.78440E-05   -0.68221E-05  5240   0.347E-02
   1 F= -.47633365E+03 E0= -.47633365E+03  d E =-.717044E-32
  in kB      48.24237    48.92649    48.48263     0.00000     0.00000     0.00000
  external pressure =       48.55 kB  Pullay stress =        0.00 kB
